# Excerpts of the DFT runs: SrLi2ThO4

Calculated with VASP (r²SCAN+rVV10).

The nominal charges in SrLi2ThO4 are Sr +2, Li +1, Th +4 and O -2.

VASP, the last line of OSZICAR for every state that had DFT:
polymorph F1, state F1-1, 16 atoms: 1 F= -.29720529E+03 E0= -.29720529E+03  d E =-.639979E-33
    E0 / atoms = -297.20529 / 16 = -18.57533 eV
polymorph S15, state S15, 32 atoms: 1 F= -.59405511E+03 E0= -.59405511E+03  d E =-.409829E-30
    E0 / atoms = -594.05511 / 32 = -18.56422 eV
polymorph F1, state F1-SQS, 64 atoms: 1 F= -.11866921E+04 E0= -.11866921E+04  d E =-.746682E-21
    E0 / atoms = -1186.69210 / 64 = -18.54206 eV
polymorph S91, state S91, 16 atoms: 1 F= -.29658761E+03 E0= -.29658761E+03  d E =-.516620E-12
    E0 / atoms = -296.58761 / 16 = -18.53673 eV
polymorph S2, state S2, 32 atoms: 1 F= -.59316843E+03 E0= -.59316843E+03  d E =-.102946E-22
    E0 / atoms = -593.16843 / 32 = -18.53651 eV
polymorph S2, state S3, 32 atoms: 1 F= -.59302997E+03 E0= -.59302997E+03  d E =-.254406E-13
    E0 / atoms = -593.02997 / 32 = -18.53219 eV
polymorph S85, state S85, 16 atoms: 1 F= -.29622645E+03 E0= -.29622645E+03  d E =-.707316E-28
    E0 / atoms = -296.22645 / 16 = -18.51415 eV

VASP's OSZICAR for state F1-1:
       N       E                     dE             d eps       ncg     rms          rms(c)
DAV:   1    -0.297346493943E+03   -0.29735E+03   -0.42000E+00  7252   0.133E+01    0.177E+01
DAV:   2    -0.297211850087E+03    0.13464E+00   -0.71834E-01  8784   0.644E+00    0.995E+00
DAV:   3    -0.297207471078E+03    0.43790E-02   -0.13863E-01  8256   0.170E+00    0.195E+00
DAV:   4    -0.297205057687E+03    0.24134E-02   -0.30400E-02  9200   0.122E+00    0.140E+00
DAV:   5    -0.297205529190E+03   -0.47150E-03   -0.22943E-03  9096   0.262E-01    0.445E-01
DAV:   6    -0.297205280595E+03    0.24859E-03   -0.12382E-03  9016   0.208E-01    0.140E-01
DAV:   7    -0.297205292283E+03   -0.11687E-04   -0.17716E-04  8272   0.704E-02    0.800E-02
DAV:   8    -0.297205287208E+03    0.50751E-05   -0.16770E-05  6960   0.287E-02    0.426E-02
DAV:   9    -0.297205286418E+03    0.78989E-06   -0.11801E-05  4584   0.159E-02
   1 F= -.29720529E+03 E0= -.29720529E+03  d E =-.639979E-33

VASP's OUTCAR for state F1-1, positions and forces, with the atoms in the order Li Li Li Li O O O O O O O O Sr Sr Th Th:
 POSITION                                       TOTAL-FORCE (eV/Angst)
 -----------------------------------------------------------------------------------
      3.49390      0.36804      2.27001         0.004058     -0.011240      0.005403
      1.09139      4.86983      3.99728        -0.004058      0.011240     -0.005403
      3.09228      3.97839      0.96969         0.005297      0.003778      0.011493
      1.49300      1.25948      5.29759        -0.005297     -0.003778     -0.011493
      4.70929      2.80339      1.35447         0.000542     -0.000257     -0.000852
     -0.71705      5.34582      4.82174        -0.001775     -0.000138      0.001383
      2.97757      1.11078      3.97924        -0.000394      0.001822     -0.000007
      2.30273      1.06557      0.76313         0.000767      0.000878      0.000788
      2.28255      4.17230      5.50415        -0.000767     -0.000878     -0.000788
      1.60771      4.12709      2.28804         0.000394     -0.001822      0.000007
      5.30234     -0.10795      1.44554         0.001775      0.000138     -0.001383
     -0.12400      2.43448      4.91281        -0.000542      0.000257      0.000852
      0.78271      1.67340      2.66731         0.003101      0.002068      0.006599
      3.80257      3.56447      3.59998        -0.003101     -0.002068     -0.006599
      0.22692      4.55539      0.44552         0.003992      0.002045     -0.004019
      4.35836      0.68248      5.82176        -0.003992     -0.002045      0.004019
 -----------------------------------------------------------------------------------
    total drift:                               -0.000000      0.000000      0.000000
